# Searches of neighbouring compositions: Be6Si2SeCl24

DFT here is VASP in r²SCAN+rVV10. “The potential” is a learned interatomic potential.

BeSeCl6, as DFT relaxed it:
P-1; a 7.019, b 7.920, c 8.045, α 73.8, β 76.5, γ 64.8
Be 2i 0.483 0.957 0.674
Se 2i 0.808 0.213 0.799
Cl 2i 0.607 0.785 0.492
Cl 2i 0.873 0.253 0.518
Cl 2i 0.065 0.587 0.172
Cl 2i 0.774 0.092 0.178
Cl 2i 0.523 0.594 0.178
Cl 2i 0.298 0.089 0.182
Be has 4 Cl at 1.99–2.07 Å; Se has 3 Cl at 2.16–2.21 Å (and the next at 2.75).

The relaxation of BeSeCl6 on the coarser k-mesh, printed by the script:
step   energy/eV  volume/Å³  force/(eV/Å)  pressure/GPa  cycles
   1  -120.93645    384.473        0.5086         1.121       8
   2  -120.93229    392.213        0.4981         0.808       9
   3  -120.98819    384.713        0.0641          0.18      10
   4  -120.98886    385.114        0.0132         0.075      10

VASP's OSZICAR for BeSeCl6, on the final 4×4×3 k-mesh:
       N       E                     dE             d eps       ncg     rms          rms(c)
DAV:   1    -0.121018931656E+03   -0.12102E+03   -0.27631E+00  4249   0.817E+00    0.280E+00
DAV:   2    -0.120990485077E+03    0.28447E-01   -0.86268E-02  4472   0.131E+00    0.160E+00
DAV:   3    -0.120990034667E+03    0.45041E-03   -0.52574E-02  4457   0.829E-01    0.425E-01
DAV:   4    -0.120990069385E+03   -0.34718E-04   -0.73092E-03  4456   0.383E-01    0.206E-01
DAV:   5    -0.120990062717E+03    0.66677E-05   -0.14407E-03  4425   0.139E-01    0.991E-02
DAV:   6    -0.120990074621E+03   -0.11904E-04   -0.13336E-04  4504   0.437E-02    0.347E-02
DAV:   7    -0.120990078515E+03   -0.38945E-05   -0.14778E-05  3704   0.160E-02
   1 F= -.12099008E+03 E0= -.12099008E+03  d E =-.370563E-23

BeSe2Cl10, as DFT relaxed it:
Cm; a 6.130, b 18.192, c 5.844, α 90.0, β 90.6, γ 90.0
Be 2a 0.069 0.000 0.174
Se 4b 0.366 0.616 0.769
Cl 4b 0.232 0.694 0.015
Cl 4b 0.211 0.907 0.060
Cl 2a 0.076 0.000 0.523
Cl 4b 0.572 0.894 0.553
Cl 4b 0.038 0.804 0.558
Cl 2a 0.748 0.000 0.056
Be has 4 Cl at 2.01–2.08 Å; Se has 3 Cl at 2.18–2.20 Å (and the next at 2.73).

The relaxation of BeSe2Cl10 on the coarser k-mesh, printed by the script:
step   energy/eV  volume/Å³  force/(eV/Å)  pressure/GPa  cycles
   1   -100.0845    321.463        0.4287          1.24       8
   2  -100.08821    327.935        0.4224         0.967       9
   3  -100.12498    326.368        0.0513         0.148      10
   4  -100.12486    325.691        0.0188         0.073      10
   5  -100.12558    325.827        0.0045         0.104      12

VASP's OSZICAR for BeSe2Cl10, on the final 4×4×3 k-mesh:
       N       E                     dE             d eps       ncg     rms          rms(c)
DAV:   1    -0.100137910056E+03   -0.10014E+03   -0.21212E+00  3176   0.787E+00    0.247E+00
DAV:   2    -0.100124365990E+03    0.13544E-01   -0.47067E-02  3760   0.105E+00    0.140E+00
DAV:   3    -0.100125748336E+03   -0.13823E-02   -0.30955E-02  3524   0.639E-01    0.297E-01
DAV:   4    -0.100125520846E+03    0.22749E-03   -0.21395E-03  3608   0.253E-01    0.151E-01
DAV:   5    -0.100125553561E+03   -0.32714E-04   -0.10029E-03  3584   0.114E-01    0.670E-02
DAV:   6    -0.100125560794E+03   -0.72333E-05   -0.86516E-05  3728   0.457E-02    0.199E-02
DAV:   7    -0.100125562936E+03   -0.21419E-05   -0.10407E-05  2724   0.177E-02
   1 F= -.10012556E+03 E0= -.10012556E+03  d E =-.909258E-21

Be4SeCl12, as DFT relaxed it:
P1; a 6.032, b 6.076, c 11.851, α 82.1, β 86.1, γ 60.3
Be 0.493 0.637 0.707
Be 0.818 0.079 0.336
Be 0.473 0.388 0.481
Be 0.165 0.307 0.707
Se 0.453 0.853 0.133
Cl 0.147 0.872 0.034
Cl 0.205 0.575 0.777
Cl 0.475 0.423 0.305
Cl 0.111 0.131 0.285
Cl 0.157 0.371 0.536
Cl 0.478 0.687 0.535
Cl 0.796 0.056 0.513
Cl 0.461 0.954 0.765
Cl 0.765 0.574 0.033
Cl 0.830 0.324 0.767
Cl 0.447 0.193 0.046
Cl 0.813 0.790 0.282
Be has 4 Cl at 1.97–2.09 Å; Se has 3 Cl at 2.16–2.21 Å (and the next at 2.69).

The relaxation of Be4SeCl12 on the coarser k-mesh, printed by the script:
step   energy/eV  volume/Å³  force/(eV/Å)  pressure/GPa  cycles
   1   -122.8986    371.928        0.4364          1.02      11
   2  -122.89552    379.415        0.4285          0.69      10
   3  -122.92897    373.331         0.057         0.121      10
   4  -122.92918    373.768        0.0145         0.088      11

VASP's OSZICAR for Be4SeCl12, on the final 5×5×2 k-mesh:
       N       E                     dE             d eps       ncg     rms          rms(c)
DAV:   1    -0.122954508644E+03   -0.12295E+03   -0.29582E+00  4456   0.832E+00    0.287E+00
DAV:   2    -0.122933675495E+03    0.20833E-01   -0.13600E-01  4672   0.152E+00    0.170E+00
DAV:   3    -0.122929725953E+03    0.39495E-02   -0.42672E-02  4640   0.889E-01    0.491E-01
DAV:   4    -0.122929887313E+03   -0.16136E-03   -0.12073E-02  4728   0.469E-01    0.220E-01
DAV:   5    -0.122929651090E+03    0.23622E-03   -0.24610E-03  4776   0.178E-01    0.110E-01
DAV:   6    -0.122929532722E+03    0.11837E-03   -0.23680E-04  4848   0.698E-02    0.464E-02
DAV:   7    -0.122929439958E+03    0.92764E-04   -0.69349E-05  4944   0.679E-02    0.216E-02
DAV:   8    -0.122929419933E+03    0.20025E-04   -0.10922E-04  4928   0.493E-02    0.184E-02
DAV:   9    -0.122929416751E+03    0.31814E-05   -0.63034E-05  5328   0.338E-02    0.153E-02
DAV:  10    -0.122929413141E+03    0.36101E-05   -0.96953E-06  4120   0.144E-02
   1 F= -.12292941E+03 E0= -.12292941E+03  d E =-.119611E-13

Be3Se2Cl14, as DFT relaxed it:
P1; a 5.809, b 6.028, c 12.991, α 77.4, β 89.4, γ 88.9
Be 0.775 0.535 0.333
Be 0.297 0.314 0.473
Be 0.764 0.087 0.189
Se 0.662 0.028 0.642
Se 0.210 0.380 0.025
Cl 0.904 0.029 0.056
Cl 0.397 0.993 0.480
Cl 0.932 0.337 0.463
Cl 0.406 0.244 0.911
Cl 0.432 0.660 0.040
Cl 0.423 0.088 0.188
Cl 0.379 0.403 0.607
Cl 0.868 0.150 0.762
Cl 0.884 0.407 0.205
Cl 0.973 0.589 0.909
Cl 0.420 0.839 0.753
Cl 0.888 0.855 0.319
Cl 0.889 0.745 0.626
Cl 0.427 0.528 0.342
Be has 4 Cl at 1.98–2.12 Å; Se has 3 Cl at 2.15–2.23 Å (and the next at 2.67).

The relaxation of Be3Se2Cl14 on the coarser k-mesh, printed by the script:
step   energy/eV  volume/Å³  force/(eV/Å)  pressure/GPa  cycles
   1  -141.59549    439.717        0.4276         1.121       9
   2  -141.59579    448.568        0.4215         0.778      10
   3  -141.64239     443.42        0.0486         0.114      11
   4  -141.64292    443.925        0.0355         0.086      11
   5  -141.64357    443.804        0.0036         0.107      11

VASP's OSZICAR for Be3Se2Cl14, on the final 4×4×2 k-mesh:
       N       E                     dE             d eps       ncg     rms          rms(c)
DAV:   1    -0.141669703208E+03   -0.14167E+03   -0.33401E+00  3784   0.832E+00    0.306E+00
DAV:   2    -0.141644397067E+03    0.25306E-01   -0.10642E-01  4112   0.130E+00    0.175E+00
DAV:   3    -0.141643516154E+03    0.88091E-03   -0.54518E-02  3856   0.804E-01    0.452E-01
DAV:   4    -0.141643354024E+03    0.16213E-03   -0.72830E-03  4072   0.377E-01    0.220E-01
DAV:   5    -0.141643342401E+03    0.11623E-04   -0.23709E-03  4016   0.162E-01    0.969E-02
DAV:   6    -0.141643344794E+03   -0.23924E-05   -0.23009E-04  4000   0.536E-02    0.369E-02
DAV:   7    -0.141643340280E+03    0.45130E-05   -0.17108E-05  3424   0.267E-02
   1 F= -.14164334E+03 E0= -.14164334E+03  d E =-.102996E-16

SiCl4, as DFT relaxed it:
C2/c; a 11.208, b 5.286, c 10.397, α 90.0, β 117.5, γ 90.0
Si 4e 0.000 0.725 0.750
Cl 8f 0.882 0.944 0.803
Cl 8f 0.883 0.495 0.079
Si has 4 Cl at 2.02 Å.

The relaxation of SiCl4 on the coarser k-mesh, printed by the script:
step  energy/eV  volume/Å³  force/(eV/Å)  pressure/GPa  cycles
   1  -77.90845    344.427        0.0188        -0.556       8
   2  -77.93537    337.584        0.0195        -0.538       9
   3  -78.00102    321.199        0.0409        -0.461      10
   4  -78.05795    306.302         0.069        -0.318      10
   5  -78.10688    290.799        0.0832        -0.097       9
   6  -78.13405    273.101        0.0755         0.259      10
   7  -78.13461    273.053        0.0203         0.096      10
   8  -78.13467    273.416        0.0261        -0.012      11
   9  -78.13489    273.156        0.0028         0.074      10

VASP's OSZICAR for SiCl4, on the final 5×4×3 k-mesh:
       N       E                     dE             d eps       ncg     rms          rms(c)
DAV:   1    -0.781464091702E+02   -0.78146E+02   -0.17178E+00  2998   0.783E+00    0.345E+00
DAV:   2    -0.781355099663E+02    0.10899E-01   -0.47007E-02  3380   0.992E-01    0.231E+00
DAV:   3    -0.781351777924E+02    0.33217E-03   -0.21676E-02  3379   0.593E-01    0.137E-01
DAV:   4    -0.781348875564E+02    0.29024E-03   -0.15338E-03  3524   0.198E-01    0.881E-02
DAV:   5    -0.781348878581E+02   -0.30171E-06   -0.23093E-04  3613   0.619E-02    0.528E-02
DAV:   6    -0.781348988294E+02   -0.10971E-04   -0.33371E-05  3588   0.266E-02    0.185E-02
DAV:   7    -0.781349004027E+02   -0.15733E-05   -0.46326E-06  2621   0.125E-02
   1 F= -.78134900E+02 E0= -.78134900E+02  d E =-.164338E-15

The lowest states of the two searches for BeSe2Cl10, in the potential:
group  atoms  Å³/atom  meV/atom
Cm        13    24.73       0.0
Cm        26    24.72       0.0
Pm        26    25.29       5.7
Cc        26    25.40       5.8
Cc        26    25.38       5.8
P1        13    24.91       5.9
P1        13    24.90       5.9
P1        26    25.17       6.8
P1        13    26.23       7.4
P1        13    26.20       7.6
P1        26    25.19       8.3
P1        26    24.92       8.6

The lowest of them:
Cm; a 6.087, b 18.038, c 5.856, α 90.0, β 91.1, γ 90.0
Be 2a 0.928 0.000 0.825
Se 4b 0.635 0.616 0.232
Cl 4b 0.767 0.694 0.992
Cl 4b 0.785 0.907 0.936
Cl 2a 0.922 0.000 0.479
Cl 4b 0.428 0.894 0.445
Cl 4b 0.969 0.804 0.442
Cl 2a 0.251 0.000 0.941
Be has 4 Cl at 2.01–2.07 Å; Se has 3 Cl at 2.15–2.16 Å (and the next at 2.75).

The lowest states of the two searches for BeSeCl6, in the potential:
group  atoms  Å³/atom  meV/atom
P-1       16    24.03       0.0
P-1       16    24.02       0.0
P-1       16    24.09       0.8
P-1       16    24.09       0.8
P-1       16    24.08       3.1
P-1       32    24.17       3.2
P21/c     32    24.13      10.4
P-1       16    24.15      13.9
C2/m      16    24.67      14.9
P-1       16    24.53      18.8
P-1       16    23.87      18.8
P-1       16    24.11      19.4

The lowest of them:
P-1; a 7.047, b 7.896, c 8.067, α 73.5, β 76.2, γ 64.4
Be 2i 0.484 0.952 0.675
Se 2i 0.808 0.212 0.799
Cl 2i 0.609 0.785 0.489
Cl 2i 0.872 0.252 0.522
Cl 2i 0.069 0.590 0.175
Cl 2i 0.771 0.098 0.181
Cl 2i 0.519 0.596 0.180
Cl 2i 0.298 0.095 0.184
Be has 4 Cl at 1.97–2.06 Å; Se has 3 Cl at 2.13–2.17 Å (and the next at 2.79).

The lowest states of the two searches for Be3Se2Cl14, in the potential:
group  atoms  Å³/atom  meV/atom
P1        19    23.14       0.0
P1        38    23.24       2.3
P1        38    23.27       4.9
P1        19    23.69       5.9
P1        38    24.05       7.0
P1        38    23.25       7.7
P1        38    23.51       9.1
P1        19    23.59      10.5
P1        19    25.01      10.8
P1        19    24.53      11.8
P1        19    24.07      13.3
P1        38    25.39      14.4

The lowest of them:
P1; a 5.813, b 5.994, c 12.925, α 77.6, β 89.4, γ 88.8
Be 0.776 0.534 0.333
Be 0.297 0.315 0.474
Be 0.762 0.084 0.188
Se 0.664 0.030 0.641
Se 0.211 0.382 0.026
Cl 0.900 0.028 0.054
Cl 0.395 0.993 0.481
Cl 0.934 0.340 0.463
Cl 0.403 0.242 0.913
Cl 0.436 0.656 0.037
Cl 0.424 0.087 0.187
Cl 0.374 0.405 0.609
Cl 0.867 0.145 0.762
Cl 0.881 0.405 0.205
Cl 0.981 0.590 0.909
Cl 0.424 0.843 0.750
Cl 0.889 0.854 0.317
Cl 0.887 0.746 0.626
Cl 0.429 0.528 0.345
Be has 4 Cl at 1.97–2.11 Å; Se has 3 Cl at 2.13–2.20 Å (and the next at 2.66).

The lowest states of the two searches for Be2SeCl8, in the potential:
group  atoms  Å³/atom  meV/atom
P-1       22    24.06       0.0
P-1       22    25.05       0.1
P1        22    25.03       1.5
P-1       22    24.80       4.0
P1        22    24.18       4.5
P-1       22    23.30       5.2
P-1       22    24.06       8.3
P-1       22    24.05       8.3
P-1       22    23.65       9.1
P-1       22    23.59       9.1
P1        22    25.23       9.9
P1        22    22.90      11.2

The lowest of them:
P-1; a 6.536, b 8.246, c 10.854, α 74.5, β 76.6, γ 72.1
Be 2i 0.464 0.277 0.899
Be 2i 0.788 0.000 0.853
Se 2i 0.051 0.661 0.683
Cl 2i 0.504 0.112 0.779
Cl 2i 0.243 0.212 0.399
Cl 2i 0.049 0.984 0.718
Cl 2i 0.419 0.523 0.813
Cl 2i 0.248 0.832 0.034
Cl 2i 0.278 0.702 0.510
Cl 2i 0.205 0.250 0.046
Cl 2i 0.046 0.401 0.683
Be has 4 Cl at 1.96–2.06 Å; Se has 3 Cl at 2.13–2.15 Å (and the next at 2.78).

The lowest states of the two searches for Be3SeCl10, in the potential:
group  atoms  Å³/atom  meV/atom
P21       28    23.78       0.0
P1        28    25.29       1.2
P1        28    25.29       1.2
P1        14    23.46       1.5
P1        14    23.46       1.5
P1        14    23.52       2.0
P1        14    23.51       2.0
P1        14    24.71       4.9
P1        14    24.70       4.9
P1        28    25.51       5.4
P-1       28    24.72       5.7
P21       28    23.48       6.1

The lowest of them:
P21; a 6.122, b 11.919, c 9.544, α 90.0, β 107.0, γ 90.0
Be 2a 0.357 0.189 0.533
Be 2a 0.664 0.974 0.421
Be 2a 0.068 0.121 0.676
Se 2a 0.560 0.817 0.066
Cl 2a 0.410 0.090 0.711
Cl 2a 0.440 0.109 0.371
Cl 2a 0.172 0.468 0.728
Cl 2a 0.973 0.689 0.147
Cl 2a 0.538 0.335 0.585
Cl 2a 0.982 0.717 0.507
Cl 2a 0.880 0.979 0.629
Cl 2a 0.286 0.387 0.086
Cl 2a 0.632 0.190 0.077
Cl 2a 0.285 0.936 0.032
Be has 4 Cl at 1.96–2.07 Å; Se has 3 Cl at 2.12–2.15 Å (and the next at 2.81).

The lowest states of the two searches for Be4SeCl12, in the potential:
group  atoms  Å³/atom  meV/atom
P1        17    21.88       0.0
P1        17    21.87       0.0
P1        17    21.85       0.4
P1        34    21.95       1.3
P1        17    21.96       1.7
P1        17    21.98       2.1
P-1       34    24.27       3.9
P1        17    22.07       6.5
P1        17    22.18       7.2
P1        17    23.18       8.2
P1        34    23.27      13.3
P1        17    24.71      14.6

The lowest of them:
P1; a 6.024, b 6.071, c 11.814, α 82.4, β 86.1, γ 60.3
Be 0.494 0.637 0.706
Be 0.819 0.081 0.336
Be 0.473 0.387 0.481
Be 0.166 0.307 0.706
Se 0.453 0.851 0.134
Cl 0.152 0.871 0.035
Cl 0.211 0.571 0.778
Cl 0.474 0.421 0.307
Cl 0.105 0.139 0.283
Cl 0.157 0.370 0.537
Cl 0.479 0.685 0.536
Cl 0.796 0.056 0.513
Cl 0.459 0.954 0.765
Cl 0.761 0.578 0.034
Cl 0.831 0.329 0.767
Cl 0.447 0.186 0.047
Cl 0.816 0.793 0.280
Be has 4 Cl at 1.96–2.09 Å; Se has 3 Cl at 2.14–2.18 Å (and the next at 2.69).

The lowest states of the two searches for Be6SeCl16, in the potential:
group  atoms  Å³/atom  meV/atom
P1        23    23.62       0.0
P1        46    24.28       1.9
P1        46    24.28       1.9
P1        46    24.38       2.6
P1        46    24.35       2.6
P1        46    24.36       3.2
P1        46    24.37       3.3
P1        46    24.74       5.0
P1        46    24.69       5.1
P1        46    24.66       5.1
P1        46    24.68       5.2
P1        46    23.97       6.3

The lowest of them:
P1; a 6.056, b 9.523, c 10.117, α 98.2, β 95.2, γ 108.1
Be 0.404 0.183 0.526
Be 0.155 0.675 0.759
Be 0.849 0.161 0.340
Be 0.455 0.174 0.854
Be 0.513 0.977 0.998
Be 0.738 0.487 0.748
Se 0.341 0.585 0.365
Cl 0.875 0.361 0.309
Cl 0.696 0.732 0.414
Cl 0.276 0.088 0.001
Cl 0.293 0.755 0.608
Cl 0.188 0.725 0.271
Cl 0.710 0.079 0.865
Cl 0.369 0.751 0.939
Cl 0.684 0.987 0.181
Cl 0.396 0.460 0.185
Cl 0.519 0.411 0.569
Cl 0.581 0.400 0.899
Cl 0.041 0.445 0.734
Cl 0.169 0.117 0.358
Cl 0.238 0.104 0.678
Cl 0.843 0.711 0.783
Cl 0.677 0.105 0.501
Be has 4 Cl at 1.94–2.10 Å; Se has 3 Cl at 2.12–2.14 Å (and the next at 2.84).
